# Searches of neighbouring compositions: MgCu2Se3O8

DFT here is VASP in r²SCAN+rVV10. “The potential” is a learned interatomic potential.

Mg2Cu2Se3O9, as DFT relaxed it:
Cm; a 9.530, b 5.505, c 9.943, α 90.0, β 116.8, γ 90.0
Mg 2a 0.220 0.000 0.415
Mg 2a 0.376 0.000 0.744
Cu 4b 0.136 0.252 0.075
Se 2a 0.372 0.500 0.369
Se 2a 0.067 0.000 0.779
Se 2a 0.095 0.500 0.498
O 2a 0.262 0.000 0.869
O 4b 0.524 0.738 0.868
O 4b 0.214 0.747 0.576
O 2a 0.466 0.000 0.575
O 4b 0.246 0.260 0.282
O 2a 0.486 0.500 0.283
Mg has 6 O at 1.98–2.22 Å; Cu has 2 O at 1.84–1.85 Å; Se has 3 O at 1.66–1.73 Å.

The relaxation of Mg2Cu2Se3O9 on the coarser k-mesh, printed by the script:
step   energy/eV  volume/Å³  force/(eV/Å)  pressure/GPa  cycles
   1  -145.02937    233.405        0.9141         1.043       8
   2  -145.01652    228.763        0.9091         2.432      11
   3  -145.08075     232.49        0.0441         0.089      15
   4  -145.08071    232.726        0.0269        -0.082      11
   5  -145.08122    232.699        0.0088        -0.089      12

VASP's OSZICAR for Mg2Cu2Se3O9, on the final 5×5×3 k-mesh:
       N       E                     dE             d eps       ncg     rms          rms(c)
DAV:   1    -0.145221444560E+03   -0.14522E+03   -0.31710E+00  6530   0.192E+01    0.523E+00
DAV:   2    -0.145149685384E+03    0.71759E-01   -0.21924E+00  6160   0.196E+01    0.318E+00
DAV:   3    -0.145078816668E+03    0.70869E-01   -0.40189E-01  6602   0.760E+00    0.510E-01
DAV:   4    -0.145081374257E+03   -0.25576E-02   -0.32635E-02  8480   0.142E+00    0.349E-01
DAV:   5    -0.145081474890E+03   -0.10063E-03   -0.40421E-03  7330   0.601E-01    0.845E-02
DAV:   6    -0.145081486440E+03   -0.11550E-04   -0.66334E-04  7520   0.279E-01    0.297E-02
DAV:   7    -0.145081503223E+03   -0.16783E-04   -0.13717E-04  8400   0.735E-02    0.150E-02
DAV:   8    -0.145081504277E+03   -0.10535E-05   -0.38539E-06  4168   0.333E-02
   1 F= -.14508150E+03 E0= -.14508150E+03  d E =-.155895E-18

MgCu2Se4O10, as DFT relaxed it:
P1; a 5.663, b 5.692, c 8.071, α 104.4, β 104.4, γ 106.2
Mg 0.997 0.804 0.825
Cu 0.452 0.479 0.996
Cu 0.966 0.174 0.170
Se 0.270 0.528 0.580
Se 0.931 0.681 0.395
Se 0.620 0.169 0.762
Se 0.399 0.886 0.239
O 0.791 0.723 0.556
O 0.133 0.220 0.426
O 0.167 0.955 0.099
O 0.837 0.083 0.901
O 0.749 0.371 0.246
O 0.128 0.514 0.740
O 0.353 0.106 0.833
O 0.261 0.550 0.172
O 0.713 0.499 0.867
O 0.604 0.851 0.117
Mg has 6 O at 2.03–2.22 Å; Cu has 4 or 6 O at 1.93–2.31 Å; Se has 2 or 3 O at 1.68–1.73 Å; Se–Se contacts of 2.61 Å.

The relaxation of MgCu2Se4O10 on the coarser k-mesh, printed by the script:
step   energy/eV  volume/Å³  force/(eV/Å)  pressure/GPa  cycles
   1  -157.06384    229.153         0.985         1.789      18
   2  -157.06282    224.594         0.974         2.434      15
   3  -157.12033    227.733        0.0691         0.091      15
   4  -157.12107    227.336        0.0287        -0.046      12
   5  -157.12075    227.135         0.043         0.026      12
   6  -157.12161    227.177        0.0147        -0.063      11

VASP's OSZICAR for MgCu2Se4O10, on the final 5×5×3 k-mesh:
       N       E                     dE             d eps       ncg     rms          rms(c)
DAV:   1     0.119565336169E+04    0.11957E+04   -0.57901E+04 11552   0.162E+03
DAV:   2    -0.355407530464E+02   -0.12312E+04   -0.11395E+04 17300   0.709E+02
DAV:   3    -0.200491587874E+03   -0.16495E+03   -0.16011E+03 17832   0.223E+02
DAV:   4    -0.208138033991E+03   -0.76464E+01   -0.75008E+01 18536   0.617E+01
DAV:   5    -0.208398071835E+03   -0.26004E+00   -0.25820E+00 18000   0.105E+01
DAV:   6    -0.208413033751E+03   -0.14962E-01   -0.14921E-01 18596   0.248E+00    0.281E+01
DAV:   7    -0.159993362355E+03    0.48420E+02   -0.41245E+01 18552   0.483E+01    0.285E+01
DAV:   8    -0.157809799763E+03    0.21836E+01   -0.95856E+00 17688   0.201E+01    0.195E+01
DAV:   9    -0.157024685539E+03    0.78511E+00   -0.30093E+00 20464   0.134E+01    0.978E+00
DAV:  10    -0.157094971573E+03   -0.70286E-01   -0.98018E-01 20920   0.667E+00    0.470E+00
DAV:  11    -0.157113919974E+03   -0.18948E-01   -0.16239E-01 16032   0.444E+00    0.131E+00
DAV:  12    -0.157118625020E+03   -0.47050E-02   -0.60579E-02 20064   0.280E+00    0.560E-01
DAV:  13    -0.157119033563E+03   -0.40854E-03   -0.67888E-03 16440   0.845E-01    0.394E-01
DAV:  14    -0.157121159940E+03   -0.21264E-02   -0.42604E-03 18840   0.445E-01    0.243E-01
DAV:  15    -0.157121415100E+03   -0.25516E-03   -0.80889E-04 19872   0.368E-01    0.857E-02
DAV:  16    -0.157121556847E+03   -0.14175E-03   -0.31861E-04 18392   0.155E-01    0.306E-02
DAV:  17    -0.157121551695E+03    0.51517E-05   -0.43540E-05 14208   0.893E-02    0.188E-02
DAV:  18    -0.157121555809E+03   -0.41142E-05   -0.96815E-06  9384   0.334E-02
   1 F= -.15712156E+03 E0= -.15712156E+03  d E =-.562054E-16  mag=     2.0000

Mg2Cu2Se4O11, as DFT relaxed it:
P1; a 5.258, b 6.879, c 7.746, α 75.9, β 87.1, γ 74.7
Mg 0.197 0.574 0.084
Mg 0.769 0.215 0.317
Cu 0.783 0.027 0.919
Cu 0.195 0.087 0.052
Se 0.621 0.771 0.265
Se 0.209 0.344 0.518
Se 0.211 0.786 0.601
Se 0.749 0.476 0.887
O 0.043 0.592 0.567
O 0.821 0.770 0.077
O 0.493 0.389 0.441
O 0.964 0.993 0.526
O 0.587 0.416 0.083
O 0.316 0.804 0.168
O 0.048 0.382 0.322
O 0.196 0.756 0.820
O 0.071 0.372 0.968
O 0.567 0.019 0.277
O 0.716 0.295 0.782
Mg has 5 or 6 O at 1.99–2.23 Å; Cu has 2 O at 1.84–1.88 Å; Se has 3 O at 1.66–1.86 Å.

The relaxation of Mg2Cu2Se4O11 on the coarser k-mesh, printed by the script:
step   energy/eV  volume/Å³  force/(eV/Å)  pressure/GPa  cycles
   1  -172.97163    264.341        0.9359         1.408       8
   2    -172.967    259.086        0.9433         2.204      13
   3  -173.04353    261.685         0.068         0.138      11
   4  -173.03287    262.904        0.1862        -0.462      12
   5  -173.04857      262.6         0.035        -0.109      11
   6  -173.04854    262.319        0.0381        -0.133      12
   7  -173.04951    262.097        0.0104        -0.038      11

VASP's OSZICAR for Mg2Cu2Se4O11, on the final 5×4×3 k-mesh:
       N       E                     dE             d eps       ncg     rms          rms(c)
DAV:   1    -0.173316687645E+03   -0.17332E+03   -0.43285E+00  5958   0.220E+01    0.699E+00
DAV:   2    -0.173163211010E+03    0.15348E+00   -0.37014E+00  5832   0.280E+01    0.421E+00
DAV:   3    -0.173044705345E+03    0.11851E+00   -0.66828E-01  5918   0.928E+00    0.649E-01
DAV:   4    -0.173049835879E+03   -0.51305E-02   -0.64558E-02  8312   0.224E+00    0.539E-01
DAV:   5    -0.173049742693E+03    0.93186E-04   -0.91521E-03  6996   0.110E+00    0.273E-01
DAV:   6    -0.173049613249E+03    0.12944E-03   -0.35990E-03  7208   0.725E-01    0.628E-02
DAV:   7    -0.173049646551E+03   -0.33303E-04   -0.83610E-04  7758   0.291E-01    0.480E-02
DAV:   8    -0.173049666189E+03   -0.19638E-04   -0.19084E-04  7176   0.837E-02    0.192E-02
DAV:   9    -0.173049670337E+03   -0.41482E-05   -0.86437E-06  3744   0.341E-02
   1 F= -.17304967E+03 E0= -.17304967E+03  d E =-.129545E-23

Mg2Cu4Se5O14, as DFT relaxed it:
P1; a 6.526, b 8.104, c 8.120, α 111.6, β 97.2, γ 103.2
Mg 0.710 0.450 0.976
Mg 0.719 0.234 0.233
Cu 0.377 0.664 0.862
Cu 0.773 0.713 0.787
Cu 0.997 0.430 0.706
Cu 0.533 0.817 0.292
Se 0.977 0.930 0.200
Se 0.526 0.995 0.765
Se 0.920 0.631 0.448
Se 0.416 0.235 0.543
Se 0.228 0.442 0.081
O 0.320 0.833 0.775
O 0.890 0.074 0.121
O 0.502 0.140 0.353
O 0.649 0.357 0.701
O 0.249 0.663 0.225
O 0.407 0.485 0.950
O 0.558 0.181 0.961
O 0.835 0.720 0.016
O 0.764 0.489 0.233
O 0.995 0.390 0.921
O 0.709 0.668 0.548
O 0.339 0.041 0.605
O 0.959 0.434 0.475
O 0.831 0.921 0.358
Mg has 5 or 6 O at 1.95–2.16 Å; Cu has 2 or 3 O at 1.82–2.20 Å; Se has 3 O at 1.68–1.87 Å.

The relaxation of Mg2Cu4Se5O14 on the coarser k-mesh, printed by the script:
step   energy/eV  volume/Å³  force/(eV/Å)  pressure/GPa  cycles
   1  -228.52755    392.591        1.0868         1.038      12
   2  -228.54408    384.785         1.072         1.511      15
   3  -228.68613    380.404        0.3074          0.49      14
   4   -228.7001    381.486        0.3248        -0.072      13
   5  -228.70664    381.986        0.1539        -0.122      13
   6  -228.71169    380.953        0.1719        -0.134      13
   7  -228.70875    378.348        0.2223         0.028      15
   8  -228.71759    379.452        0.0849        -0.145      13
   9  -228.71748    377.384        0.1219         0.071      14
  10  -228.71993    376.712        0.0794        -0.038      13
  11   -228.7208    377.144        0.0919        -0.031      14
  12  -228.72204    378.226        0.0382        -0.053      13

VASP's OSZICAR for Mg2Cu4Se5O14, on the final 4×3×3 k-mesh:
       N       E                     dE             d eps       ncg     rms          rms(c)
DAV:   1    -0.229103168246E+03   -0.22910E+03   -0.47856E+00  5064   0.344E+01    0.810E+00
DAV:   2    -0.228986990593E+03    0.11618E+00   -0.56451E+00  4664   0.386E+01    0.654E+00
DAV:   3    -0.228696527278E+03    0.29046E+00   -0.14605E+00  4736   0.170E+01    0.987E-01
DAV:   4    -0.228721582199E+03   -0.25055E-01   -0.29920E-01  6584   0.382E+00    0.111E+00
DAV:   5    -0.228723181104E+03   -0.15989E-02   -0.39315E-02  5168   0.192E+00    0.543E-01
DAV:   6    -0.228722751288E+03    0.42982E-03   -0.14436E-02  6456   0.123E+00    0.410E-01
DAV:   7    -0.228722938568E+03   -0.18728E-03   -0.68002E-03  5680   0.835E-01    0.159E-01
DAV:   8    -0.228722953849E+03   -0.15281E-04   -0.19365E-03  6248   0.403E-01    0.959E-02
DAV:   9    -0.228723010579E+03   -0.56730E-04   -0.59400E-04  5960   0.202E-01    0.470E-02
DAV:  10    -0.228723017197E+03   -0.66174E-05   -0.14963E-04  4368   0.113E-01    0.268E-02
DAV:  11    -0.228723024332E+03   -0.71352E-05   -0.30553E-05  4032   0.456E-02
   1 F= -.22872302E+03 E0= -.22872302E+03  d E =-.106944E-12

Cu2SeO4, as DFT relaxed it:
P21/c; a 6.967, b 5.899, c 10.669, α 90.0, β 128.3, γ 90.0
Cu 4e 0.493 0.298 0.241
Cu 2a 0.000 0.500 0.500
Cu 2b 0.500 0.000 0.000
Se 4e 0.835 0.074 0.601
O 4e 0.049 0.289 0.100
O 4e 0.584 0.064 0.399
O 4e 0.344 0.466 0.597
O 4e 0.741 0.214 0.161
Cu has 4 O at 1.92–2.00 Å; Se has 3 O at 1.70–1.74 Å.

The relaxation of Cu2SeO4 on the coarser k-mesh, printed by the script:
step   energy/eV  volume/Å³  force/(eV/Å)  pressure/GPa  cycles
   1  -256.20018     343.43        0.4095         0.081      20
   2  -256.17276    336.605        0.4114         1.271      13
   3  -256.28677    344.681        0.0919        -0.425      16
   4  -256.28353    344.053         0.099          0.22      13
   5  -256.29484    344.388        0.0221        -0.055      14

VASP's OSZICAR for Cu2SeO4, on the final 4×4×3 k-mesh:
       N       E                     dE             d eps       ncg     rms          rms(c)
DAV:   1     0.272406600949E+04    0.27241E+04   -0.11522E+05 11952   0.184E+03
DAV:   2     0.727555138422E+02   -0.26513E+04   -0.24703E+04 15404   0.782E+02
DAV:   3    -0.325558037614E+03   -0.39831E+03   -0.37692E+03 19344   0.264E+02
DAV:   4    -0.352339846054E+03   -0.26782E+02   -0.25857E+02 18264   0.849E+01
DAV:   5    -0.354011386999E+03   -0.16715E+01   -0.16379E+01 20128   0.188E+01
DAV:   6    -0.354096748651E+03   -0.85362E-01   -0.84666E-01 17008   0.468E+00    0.459E+01
DAV:   7    -0.259533520160E+03    0.94563E+02   -0.11267E+02 16568   0.759E+01    0.534E+01
DAV:   8    -0.258026702860E+03    0.15068E+01   -0.21003E+01 18112   0.225E+01    0.412E+01
DAV:   9    -0.256453996717E+03    0.15727E+01   -0.59662E+00 16944   0.184E+01    0.227E+01
DAV:  10    -0.256223615634E+03    0.23038E+00   -0.41023E+00 20640   0.128E+01    0.115E+01
DAV:  11    -0.256332784127E+03   -0.10917E+00   -0.82662E-01 21536   0.538E+00    0.318E+00
DAV:  12    -0.256286611471E+03    0.46173E-01   -0.24218E-01 16408   0.580E+00    0.184E+00
DAV:  13    -0.256304111777E+03   -0.17500E-01   -0.15096E-01 18640   0.199E+00    0.843E-01
DAV:  14    -0.256297994344E+03    0.61174E-02   -0.19675E-02 21056   0.113E+00    0.532E-01
DAV:  15    -0.256300294646E+03   -0.23003E-02   -0.95633E-03 19432   0.482E-01    0.282E-01
DAV:  16    -0.256300403862E+03   -0.10922E-03   -0.93809E-04 17040   0.324E-01    0.157E-01
DAV:  17    -0.256300540530E+03   -0.13667E-03   -0.25717E-04 16240   0.963E-02    0.400E-02
DAV:  18    -0.256300577340E+03   -0.36810E-04   -0.48990E-05 14216   0.849E-02    0.202E-02
DAV:  19    -0.256300578449E+03   -0.11092E-05   -0.34886E-05  9968   0.327E-02
   1 F= -.25630058E+03 E0= -.25630058E+03  d E =-.613554E-24  mag=     8.0000

CuO, as DFT relaxed it:
Cccm; a 4.045, b 4.083, c 5.155, α 90.0, β 90.0, γ 90.0
Cu 4f 0.250 0.250 0.500
O 4b 0.000 0.500 0.250
Cu has 4 O at 1.93 Å.

The relaxation of CuO on the coarser k-mesh, printed by the script:
step  energy/eV  volume/Å³  force/(eV/Å)  pressure/GPa  cycles
   1  -35.72507     42.708        0.0032        -0.811      20
   2  -35.72761     42.597        0.0121        -0.103      15
   3  -35.72791     42.566        0.0036         0.072      13

VASP's OSZICAR for CuO, on the final 12×12×7 k-mesh:
       N       E                     dE             d eps       ncg     rms          rms(c)
DAV:   1     0.423292365738E+03    0.42329E+03   -0.19542E+04 33248   0.151E+03
DAV:   2    -0.109582694867E+02   -0.43425E+03   -0.38681E+03 36876   0.560E+02
DAV:   3    -0.508088926045E+02   -0.39851E+02   -0.38175E+02 43046   0.194E+02
DAV:   4    -0.520165026109E+02   -0.12076E+01   -0.12027E+01 43508   0.427E+01
DAV:   5    -0.520641640476E+02   -0.47661E-01   -0.47654E-01 45048   0.801E+00
DAV:   6    -0.520655689300E+02   -0.14049E-02   -0.14049E-02 45976   0.114E+00    0.223E+01
DAV:   7    -0.359803592247E+02    0.16085E+02   -0.17389E+01 43100   0.758E+01    0.254E+01
DAV:   8    -0.358634400541E+02    0.11692E+00   -0.20272E+00 48936   0.146E+01    0.187E+01
DAV:   9    -0.357281836142E+02    0.13526E+00   -0.66040E-01 47924   0.111E+01    0.813E+00
DAV:  10    -0.357614565162E+02   -0.33273E-01   -0.23878E-01 58220   0.747E+00    0.238E+00
DAV:  11    -0.357389990604E+02    0.22457E-01   -0.41262E-02 48652   0.327E+00    0.125E+00
DAV:  12    -0.357272510591E+02    0.11748E-01   -0.33596E-02 59478   0.312E+00    0.409E-01
DAV:  13    -0.357279511217E+02   -0.70006E-03   -0.56901E-03 38348   0.893E-01    0.232E-01
DAV:  14    -0.357281824914E+02   -0.23137E-03   -0.35896E-04 53916   0.406E-01    0.111E-01
DAV:  15    -0.357282754020E+02   -0.92911E-04   -0.18653E-04 44466   0.129E-01    0.597E-02
DAV:  16    -0.357282913144E+02   -0.15912E-04   -0.35324E-05 43992   0.180E-01    0.183E-02
DAV:  17    -0.357282951247E+02   -0.38103E-05   -0.56607E-06 38382   0.482E-02    0.670E-03
DAV:  18    -0.357282962201E+02   -0.10954E-05   -0.16377E-06 23622   0.157E-02
   1 F= -.35728296E+02 E0= -.35726677E+02  d E =-.323939E-02  mag=     1.8758

MgSe2O5, as DFT relaxed it:
Pbcn; a 6.789, b 10.339, c 5.985, α 90.0, β 90.0, γ 90.0
Mg 4c 0.000 0.559 0.750
Se 8d 0.132 0.845 0.527
O 4c 0.500 0.569 0.250
O 8d 0.192 0.707 0.654
O 8d 0.342 0.068 0.047
Mg has 6 O at 2.08–2.09 Å; Se has 3 O at 1.67–1.84 Å.

The relaxation of MgSe2O5 on the coarser k-mesh, printed by the script:
step   energy/eV  volume/Å³  force/(eV/Å)  pressure/GPa  cycles
   1  -291.68585     428.36        0.1569        -0.786       7
   2   -291.7195    419.846        0.1495          0.48       9
   3  -291.72624    420.106        0.0109        -0.009       9

VASP's OSZICAR for MgSe2O5, on the final 4×4×3 k-mesh:
       N       E                     dE             d eps       ncg     rms          rms(c)
DAV:   1    -0.291749216174E+03   -0.29175E+03   -0.46642E+00  6288   0.173E+01    0.179E+00
DAV:   2    -0.291737913580E+03    0.11303E-01   -0.30038E-01  6920   0.313E+00    0.878E-01
DAV:   3    -0.291736142601E+03    0.17710E-02   -0.32558E-02  6752   0.886E-01    0.396E-01
DAV:   4    -0.291736621589E+03   -0.47899E-03   -0.62526E-03  7288   0.465E-01    0.105E-01
DAV:   5    -0.291736541595E+03    0.79995E-04   -0.46340E-04  6920   0.280E-01    0.381E-02
DAV:   6    -0.291736575917E+03   -0.34322E-04   -0.28342E-04  6664   0.653E-02    0.219E-02
DAV:   7    -0.291736576935E+03   -0.10189E-05   -0.14781E-05  3344   0.537E-02
   1 F= -.29173658E+03 E0= -.29173658E+03  d E =-.256418E-11

Se, as DFT relaxed it:
P3221; a 4.321, b 4.321, c 5.025, α 90.0, β 90.0, γ 120.0
Se 3b 0.227 0.000 0.167
Se has 2 neighbours at 2.39 Å.

The relaxation of Se on the coarser k-mesh, printed by the script:
step  energy/eV  volume/Å³  force/(eV/Å)  pressure/GPa  cycles
   1  -42.43173     93.942        0.1435        -0.918       8
   2  -42.44611     92.073        0.1413        -0.785      10
   3  -42.48799      84.55        0.1591        -0.016      11
   4  -42.49432     79.294        0.0917         0.729      10
   5   -42.4967     81.234        0.0034         0.011      10

VASP's OSZICAR for Se, on the final 9×9×7 k-mesh:
       N       E                     dE             d eps       ncg     rms          rms(c)
DAV:   1    -0.424946337208E+02   -0.42495E+02   -0.27271E-01  3408   0.328E+00    0.180E-01
DAV:   2    -0.424967003051E+02   -0.20666E-02   -0.12193E-02  4392   0.531E-01    0.134E-01
DAV:   3    -0.424969755000E+02   -0.27519E-03   -0.60972E-04  3792   0.162E-01    0.247E-02
DAV:   4    -0.424969859572E+02   -0.10457E-04   -0.82491E-05  4392   0.472E-02    0.141E-02
DAV:   5    -0.424969899570E+02   -0.39999E-05   -0.12742E-05  3912   0.255E-02    0.354E-03
DAV:   6    -0.424969902248E+02   -0.26780E-06   -0.15070E-06  3768   0.547E-03
   1 F= -.42496990E+02 E0= -.42496990E+02  d E =-.401412E-13

The lowest states of the two searches for Mg2Cu4Se5O14, in the potential:
group  atoms  Å³/atom  meV/atom
P1        25    15.70       0.0
P1        25    15.23       0.0
P1        50    15.44       0.1
P1        25    15.47       2.5
P1        50    15.54       4.6
P1        25    15.82       7.7
P1        25    15.80      16.3
P1        25    14.49      17.0
P1        25    15.30      18.7
P1        50    15.91      22.8
P1        50    15.88      23.2
P1        25    15.00      23.8

The lowest of them:
P1; a 6.593, b 8.188, c 8.264, α 110.5, β 103.6, γ 98.6
Mg 0.295 0.023 0.545
Mg 0.291 0.765 0.763
Cu 0.618 0.129 0.327
Cu 0.200 0.214 0.287
Cu 0.010 0.301 0.578
Cu 0.459 0.701 0.200
Se 0.041 0.808 0.070
Se 0.465 0.221 0.992
Se 0.067 0.559 0.378
Se 0.588 0.457 0.772
Se 0.777 0.926 0.559
O 0.663 0.214 0.155
O 0.153 0.884 0.939
O 0.502 0.641 0.845
O 0.366 0.296 0.636
O 0.749 0.777 0.349
O 0.601 0.050 0.514
O 0.449 0.040 0.810
O 0.175 0.984 0.278
O 0.235 0.768 0.511
O 0.012 0.078 0.604
O 0.257 0.453 0.327
O 0.639 0.399 0.966
O 0.039 0.530 0.571
O 0.161 0.645 0.087
Mg has 5 or 6 O at 1.95–2.19 Å; Cu has 2 O at 1.82–1.92 Å; Se has 3 O at 1.65–1.82 Å.

The lowest states of the two searches for MgCu2Se4O10, in the potential:
group  atoms  Å³/atom  meV/atom
P1        17    13.48       0.0
P1        17    13.48       0.0
P1        34    13.22       1.4
P1        34    13.22       1.4
P1        34    13.40       1.6
P1        34    13.22       3.1
C2        17    13.33       4.0
C2        17    13.34       4.0
P1        17    14.83       4.1
P1        34    13.23       7.6
P1        17    13.15       8.6
P1        17    12.85      11.3

The lowest of them:
P1; a 5.683, b 5.693, c 8.076, α 104.6, β 104.6, γ 105.3
Mg 0.991 0.799 0.824
Cu 0.456 0.480 0.996
Cu 0.965 0.173 0.171
Se 0.268 0.530 0.577
Se 0.934 0.682 0.398
Se 0.618 0.167 0.764
Se 0.394 0.879 0.236
O 0.795 0.727 0.556
O 0.140 0.224 0.428
O 0.164 0.950 0.098
O 0.833 0.082 0.900
O 0.754 0.379 0.247
O 0.135 0.519 0.740
O 0.357 0.110 0.837
O 0.260 0.550 0.170
O 0.710 0.494 0.864
O 0.601 0.851 0.120
Mg has 6 O at 2.02–2.31 Å; Cu has 4 or 6 O at 1.93–2.35 Å; Se has 2 or 3 O at 1.67–1.71 Å; Se–Se contacts of 2.56 Å.

The lowest states of the two searches for MgCu4Se5O13, in the potential:
group  atoms  Å³/atom  meV/atom
P1        23    13.79       0.0
P1        23    13.68       8.7
P1        46    14.00      10.4
P1        23    14.72      12.8
P1        46    13.71      12.9
P1        46    14.20      13.8
P1        46    14.93      13.9
P1        46    14.12      14.1
P1        46    14.18      18.2
P1        23    13.90      19.0
P1        46    13.98      19.4
P1        23    13.55      19.6

The lowest of them:
P1; a 4.963, b 7.685, c 9.044, α 70.9, β 77.3, γ 82.0
Mg 0.105 0.469 0.481
Cu 0.530 0.233 0.170
Cu 0.920 0.873 0.887
Cu 0.627 0.830 0.302
Cu 0.025 0.304 0.824
Se 0.605 0.143 0.631
Se 0.982 0.495 0.177
Se 0.577 0.568 0.810
Se 0.126 0.890 0.487
Se 0.141 0.034 0.022
O 0.095 0.637 0.998
O 0.316 0.698 0.446
O 0.625 0.755 0.848
O 0.286 0.415 0.247
O 0.189 0.879 0.659
O 0.702 0.383 0.964
O 0.330 0.307 0.647
O 0.894 0.633 0.297
O 0.703 0.108 0.809
O 0.386 0.027 0.356
O 0.875 0.536 0.680
O 0.847 0.272 0.500
O 0.826 0.039 0.166
Mg has 6 O at 2.05–2.25 Å; Cu has 3 or 4 O at 1.88–2.19 Å; Se has 1 or 3 O at 1.63–1.81 Å; Cu–Se contacts of 2.35 Å.

The lowest states of the two searches for Mg2Cu2Se4O11, in the potential:
group  atoms  Å³/atom  meV/atom
P1        19    13.91       0.0
P1        19    13.22       0.5
P1        19    14.22       0.6
P1        19    14.41       2.0
P1        57    13.82       7.2
P1        38    14.62       7.7
P1        38    13.39       8.1
P1        38    14.67       8.4
P1        19    13.97       9.1
P1        38    13.02       9.4
P1        19    13.68      11.0
P1        19    14.46      11.6

The lowest of them:
P1; a 5.293, b 6.895, c 7.735, α 75.9, β 87.3, γ 74.9
Mg 0.199 0.575 0.083
Mg 0.763 0.216 0.322
Cu 0.779 0.027 0.914
Cu 0.198 0.089 0.055
Se 0.625 0.772 0.260
Se 0.202 0.349 0.519
Se 0.209 0.786 0.599
Se 0.749 0.474 0.891
O 0.042 0.595 0.563
O 0.823 0.769 0.077
O 0.484 0.390 0.441
O 0.968 0.992 0.528
O 0.587 0.413 0.084
O 0.325 0.804 0.164
O 0.042 0.382 0.326
O 0.202 0.750 0.817
O 0.065 0.374 0.973
O 0.576 0.015 0.276
O 0.718 0.298 0.782
Mg has 5 or 6 O at 1.99–2.29 Å; Cu has 2 O at 1.85–1.90 Å; Se has 3 O at 1.64–1.84 Å.

The lowest states of the two searches for MgCu4Se6O15, in the potential:
group  atoms  Å³/atom  meV/atom
P1        52    14.84       0.0
P1        52    14.97       3.8
P1        52    16.69       6.1
P1        52    14.85       7.8
P1        52    14.89      10.4
P1        52    15.74      11.2
P1        26    14.58      26.2
P1        26    14.83      30.3
P1        52    14.51      30.9
P1        26    14.81      30.9
P1        26    14.48      31.4
P1        26    14.49      33.2

The lowest of them:
P1; a 8.780, b 9.285, c 9.692, α 101.9, β 93.5, γ 90.0
Mg 0.557 0.603 0.449
Mg 0.888 0.110 0.531
Cu 0.186 0.042 0.354
Cu 0.560 0.968 0.285
Cu 0.230 0.617 0.680
Cu 0.864 0.541 0.696
Cu 0.096 0.424 0.457
Cu 0.954 0.714 0.454
Cu 0.343 0.923 0.544
Cu 0.532 0.165 0.557
Se 0.533 0.509 0.818
Se 0.895 0.892 0.201
Se 0.208 0.233 0.157
Se 0.611 0.650 0.137
Se 0.228 0.651 0.294
Se 0.716 0.297 0.363
Se 0.828 0.272 0.839
Se 0.204 0.917 0.845
Se 0.718 0.847 0.655
Se 0.214 0.251 0.708
Se 0.472 0.197 0.991
Se 0.472 0.946 0.936
O 0.483 0.772 0.212
O 0.415 0.239 0.175
O 0.882 0.320 0.460
O 0.062 0.563 0.315
O 0.243 0.833 0.672
O 0.949 0.379 0.766
O 0.387 0.161 0.692
O 0.739 0.661 0.593
O 0.870 0.898 0.576
O 0.244 0.393 0.623
O 0.731 0.178 0.681
O 0.141 0.766 0.888
O 0.179 0.825 0.379
O 0.674 0.129 0.408
O 0.186 0.261 0.333
O 0.614 0.536 0.248
O 0.178 0.054 0.119
O 0.835 0.773 0.300
O 0.479 0.542 0.997
O 0.945 0.147 0.878
O 0.398 0.036 0.411
O 0.030 0.592 0.589
O 0.441 0.641 0.755
O 0.966 0.033 0.332
O 0.113 0.131 0.582
O 0.566 0.849 0.538
O 0.335 0.603 0.425
O 0.596 0.396 0.473
O 0.724 0.953 0.154
O 0.712 0.574 0.844
Mg has 5 or 6 O at 1.94–2.27 Å; Cu has 4 or 5 O at 1.89–2.14 Å; Se has 0 to 3 O at 1.63–1.85 Å; Se–Se contacts of 2.28–2.45 Å.

The lowest states of the two searches for Mg2Cu2Se3O9, in the potential:
group  atoms  Å³/atom  meV/atom
Cm        16    14.59       0.0
Cm        16    14.58       0.0
C2        32    14.21       0.5
P1        32    14.13       1.0
P1        32    13.65       2.3
Cm        16    14.56       2.7
P1        16    14.23       3.0
P1        32    14.29       3.6
P1        32    14.28       3.6
P1        16    14.17       3.6
P1        16    14.17       3.6
Cc        32    14.21       3.7

The lowest of them:
Cm; a 9.495, b 5.519, c 9.974, α 90.0, β 116.7, γ 90.0
Mg 2a 0.220 0.000 0.415
Mg 2a 0.377 0.000 0.744
Cu 4b 0.136 0.251 0.074
Se 2a 0.370 0.500 0.368
Se 2a 0.067 0.000 0.779
Se 2a 0.096 0.500 0.499
O 2a 0.262 0.000 0.867
O 4b 0.525 0.736 0.866
O 4b 0.214 0.745 0.576
O 2a 0.466 0.000 0.574
O 4b 0.246 0.262 0.283
O 2a 0.486 0.500 0.285
Mg has 6 O at 1.98–2.21 Å; Cu has 2 O at 1.86–1.87 Å; Se has 3 O at 1.65–1.71 Å.
